# A shear to the peak of the stress for S2: RbXeF3

Its self-consistent runs, the preliminary ones and those for corrections included. Energies and band edges depend on the cutoff and k-points, and different programs and functionals share no zero. A gap that is reported also takes in k-points off these meshes
| Program | Functional | Cutoff (eV) | Cell | Å³/atom | k-points | Energy (eV) | Band edges on its mesh (eV) | Pressure (GPa) | Largest force (eV/Å) |
| --- | --- | --- | --- | --- | --- | --- | --- | --- | --- |
| Our DFT code | r2scan+rvv10 | 500 | Rb4Xe4F12 | 20.529 | 12 | −44460.21457 | 2.6886 4.5331 | −0.001 | 0.0013 |
| Our DFT code | r2scan+rvv10 | 500 | Rb4Xe4F12 | 20.529 | 27 | −44460.21471 | 2.6886 4.5272 | −0.002 | 0.0013 |
| Our DFT code | r2scan+rvv10 | 500 | Rb4Xe4F12 | 20.529 | 18 | −44460.21269 | 2.6866 4.5345 | 0.002 | 0.0011 |
| Our DFT code | r2scan+rvv10 | 500 | Rb4Xe4F12 | 20.735 | 18 | −44460.20498 | 2.6072 4.4167 | −0.287 | 0.0018 |
| Our DFT code | r2scan+rvv10 | 500 | Rb4Xe4F12 | 20.735 | 18 | −44460.20740 | 2.6129 4.4571 | −0.233 | 0.0012 |
| Our DFT code | r2scan+rvv10 | 500 | Rb4Xe4F12 | 20.735 | 18 | −44460.20911 | 2.6195 4.4342 | −0.179 | 0.0013 |
| Our DFT code | r2scan+rvv10 | 500 | Rb4Xe4F12 | 20.529 | 18 | −44460.18205 | 2.6880 4.5330 | 0.073 | 0.0005 |
| Our DFT code | r2scan+rvv10 | 500 | Rb4Xe4F12 | 20.594 | 18 | −44460.18240 | 2.6645 4.5009 | −0.003 | 0.0008 |
| Our DFT code | r2scan+rvv10 | 500 | Rb4Xe4F12 | 20.681 | 18 | −44460.08632 | 2.6358 4.4570 | 0.108 | 0.0009 |
| Our DFT code | r2scan+rvv10 | 500 | Rb4Xe4F12 | 20.771 | 18 | −44460.08737 | 2.6034 4.4136 | 0.004 | 0.0012 |
| Our DFT code | r2scan+rvv10 | 500 | Rb4Xe4F12 | 20.949 | 18 | −44459.93518 | 2.5788 4.3254 | 0.133 | 0.0010 |
| Our DFT code | r2scan+rvv10 | 500 | Rb4Xe4F12 | 21.066 | 18 | −44459.93729 | 2.5321 4.2741 | 0.011 | 0.0004 |
| Our DFT code | r2scan+rvv10 | 500 | Rb4Xe4F12 | 21.075 | 18 | −44459.93748 | 2.5293 4.2696 | −0.000 | 0.0009 |
| Our DFT code | r2scan+rvv10 | 500 | Rb4Xe4F12 | 21.381 | 18 | −44459.75392 | 2.4870 4.1138 | 0.128 | 0.0010 |
| Our DFT code | r2scan+rvv10 | 500 | Rb4Xe4F12 | 21.489 | 18 | −44459.75787 | 2.4437 4.0706 | 0.012 | 0.0014 |
| Our DFT code | r2scan+rvv10 | 500 | Rb4Xe4F12 | 21.500 | 18 | −44459.75833 | 2.4397 4.0654 | −0.002 | 0.0012 |
| Our DFT code | r2scan+rvv10 | 500 | Rb4Xe4F12 | 21.931 | 18 | −44459.68425 | 2.1938 3.9352 | 0.408 | 0.0019 |
| Our DFT code | r2scan+rvv10 | 500 | Rb4Xe4F12 | 22.026 | 18 | −44459.78397 | 2.1018 3.8894 | 0.010 | 0.0006 |
| Our DFT code | r2scan+rvv10 | 500 | Rb4Xe4F12 | 21.889 | 18 | −44459.80373 | 2.1426 3.9019 | −0.050 | 0.0016 |
| Our DFT code | r2scan+rvv10 | 500 | Rb4Xe4F12 | 21.852 | 18 | −44459.80415 | 2.1606 3.9088 | −0.017 | 0.0007 |
| Our DFT code | r2scan+rvv10 | 500 | Rb4Xe4F12 | 21.837 | 18 | −44459.80419 | 2.1670 3.9143 | 0.003 | 0.0021 |
| Our DFT code | r2scan+rvv10 | 500 | Rb4Xe4F12 | 21.836 | 18 | −44459.80418 | 2.1687 3.9117 | −0.006 | 0.0016 |
| Our DFT code | r2scan+rvv10 | 500 | Rb4Xe4F12 | 21.837 | 18 | −44459.80419 | 2.1675 3.9140 | 0.001 | 0.0013 |
| Our DFT code | r2scan+rvv10 | 500 | Rb4Xe4F12 | 21.287 | 18 | −44459.84906 | 2.4825 4.1698 | −0.019 | 0.0013 |
| Our DFT code | r2scan+rvv10 | 500 | Rb4Xe4F12 | 21.272 | 18 | −44459.84868 | 2.4884 4.1759 | −0.000 | 0.0004 |
| Our DFT code | r2scan+rvv10 | 500 | Rb4Xe4F12 | 21.715 | 18 | −44459.67218 | 2.3969 3.9621 | 0.020 | 0.0008 |
| Our DFT code | r2scan+rvv10 | 500 | Rb4Xe4F12 | 21.728 | 18 | −44459.67359 | 2.3919 3.9588 | −0.005 | 0.0021 |
| Our DFT code | r2scan+rvv10 | 500 | Rb4Xe4F12 | 21.721 | 18 | −44459.67406 | 2.3929 3.9622 | −0.005 | 0.0016 |
| Our DFT code | r2scan+rvv10 | 500 | Rb4Xe4F12 | 21.173 | 18 | −44459.89388 | 2.5078 4.2233 | −0.006 | 0.0005 |
